# A shear to the peak of the stress for F1-2: Ca2Mn2Al6Fe5HgO20

Its self-consistent runs, the preliminary ones and those for corrections included. Energies and band edges depend on the program, functional, cutoff and k-points
| Program | Functional | Cutoff (eV) | Cell | Å³/atom | k-points | Energy (eV) | Pressure (GPa) | Largest force (eV/Å) |
| --- | --- | --- | --- | --- | --- | --- | --- | --- |
| Our DFT code | r2scan+rvv10 (spin) | 500 | Ca2Hg1Mn2Fe5Al6O20 | 11.485 | 14 | −62340.42287 | −0.999 | 0.8623 |
| Our DFT code | r2scan+rvv10 (spin) | 500 | Ca2Hg1Mn2Fe5Al6O20 | 11.383 | 26 | −62340.53871 | 0.000 | 0.0041 |
| Our DFT code | r2scan+rvv10 (spin) | 500 | Ca2Hg1Mn2Fe5Al6O20 | 11.383 | 68 | −62340.53881 | 0.000 | 0.0041 |
| Our DFT code | r2scan+rvv10 (spin) | 500 | Ca2Hg1Mn2Fe5Al6O20 | 11.383 | 58 | −62340.53878 | 0.000 | 0.0041 |
| Our DFT code | r2scan+rvv10 (spin) | 500 | Ca2Hg1Mn2Fe5Al6O20 | 11.383 | 50 | −62340.53108 | 0.024 | 0.0019 |
| Our DFT code | r2scan+rvv10 (spin) | 500 | Ca2Hg1Mn2Fe5Al6O20 | 11.497 | 50 | −62340.50316 | −1.357 | 0.0011 |
| Our DFT code | r2scan+rvv10 (spin) | 500 | Ca2Hg1Mn2Fe5Al6O20 | 11.497 | 50 | −62340.50050 | −1.393 | 0.0019 |
| Our DFT code | r2scan+rvv10 (spin) | 500 | Ca2Hg1Mn2Fe5Al6O20 | 11.497 | 50 | −62340.49886 | −1.314 | 0.0016 |
| Our DFT code | r2scan+rvv10 (spin) | 500 | Ca2Hg1Mn2Fe5Al6O20 | 11.383 | 50 | −62340.51986 | 0.016 | 0.0007 |
| Our DFT code | r2scan+rvv10 (spin) | 500 | Ca2Hg1Mn2Fe5Al6O20 | 11.383 | 50 | −62340.52858 | 0.050 | 0.0019 |
| Our DFT code | r2scan+rvv10 (spin) | 500 | Ca2Hg1Mn2Fe5Al6O20 | 11.385 | 50 | −62340.53146 | −0.001 | 0.0024 |
| Our DFT code | r2scan+rvv10 (spin) | 500 | Ca2Hg1Mn2Fe5Al6O20 | 11.392 | 50 | −62340.42708 | 0.055 | 0.0017 |
| Our DFT code | r2scan+rvv10 (spin) | 500 | Ca2Hg1Mn2Fe5Al6O20 | 11.397 | 50 | −62340.42742 | 0.008 | 0.0019 |
| Our DFT code | r2scan+rvv10 (spin) | 500 | Ca2Hg1Mn2Fe5Al6O20 | 11.413 | 50 | −62340.12731 | −0.066 | 0.0018 |
| Our DFT code | r2scan+rvv10 (spin) | 500 | Ca2Hg1Mn2Fe5Al6O20 | 11.407 | 50 | −62340.12878 | −0.002 | 0.0020 |
| Our DFT code | r2scan+rvv10 (spin) | 500 | Ca2Hg1Mn2Fe5Al6O20 | 11.417 | 50 | −62339.62305 | −0.496 | 0.0071 |
| Our DFT code | r2scan+rvv10 (spin) | 500 | Ca2Hg1Mn2Fe5Al6O20 | 11.371 | 50 | −62339.62259 | 0.033 | 0.0092 |
| Our DFT code | r2scan+rvv10 (spin) | 500 | Ca2Hg1Mn2Fe5Al6O20 | 11.373 | 50 | −62339.62311 | −0.001 | 0.0088 |
| Our DFT code | r2scan+rvv10 (spin) | 500 | Ca2Hg1Mn2Fe5Al6O20 | 11.339 | 50 | −62338.88016 | −0.343 | 0.0093 |
| Our DFT code | r2scan+rvv10 (spin) | 500 | Ca2Hg1Mn2Fe5Al6O20 | 11.339 | 98 | −62338.88014 | −0.343 | 0.0093 |
| Our DFT code | r2scan+rvv10 (spin) | 500 | Ca2Hg1Mn2Fe5Al6O20 | 11.311 | 98 | −62338.87529 | −0.051 | 0.0135 |
| Our DFT code | r2scan+rvv10 (spin) | 500 | Ca2Hg1Mn2Fe5Al6O20 | 11.305 | 98 | −62338.87472 | 0.018 | 0.0125 |
| Our DFT code | r2scan+rvv10 (spin) | 500 | Ca2Hg1Mn2Fe5Al6O20 | 11.237 | 98 | −62338.00508 | −0.619 | 0.0058 |
| Our DFT code | r2scan+rvv10 (spin) | 500 | Ca2Hg1Mn2Fe5Al6O20 | 11.183 | 98 | −62338.14958 | −1.571 | 0.0088 |
| Our DFT code | r2scan+rvv10 (spin) | 500 | Ca2Hg1Mn2Fe5Al6O20 | 11.051 | 50 | −62338.15766 | −0.520 | 0.0079 |
| Our DFT code | r2scan+rvv10 (spin) | 500 | Ca2Hg1Mn2Fe5Al6O20 | 11.093 | 50 | −62338.17453 | −0.894 | 0.0110 |
| Our DFT code | r2scan+rvv10 (spin) | 500 | Ca2Hg1Mn2Fe5Al6O20 | 11.098 | 50 | −62338.18236 | −0.918 | 0.0066 |
| Our DFT code | r2scan+rvv10 (spin) | 500 | Ca2Hg1Mn2Fe5Al6O20 | 11.085 | 50 | −62338.20827 | −0.676 | 0.0106 |
| Our DFT code | r2scan+rvv10 (spin) | 500 | Ca2Hg1Mn2Fe5Al6O20 | 11.049 | 50 | −62338.21586 | −0.271 | 0.0056 |
| Our DFT code | r2scan+rvv10 (spin) | 500 | Ca2Hg1Mn2Fe5Al6O20 | 11.025 | 50 | −62338.21522 | −0.036 | 0.0102 |
| Our DFT code | r2scan+rvv10 (spin) | 500 | Ca2Hg1Mn2Fe5Al6O20 | 11.021 | 50 | −62338.21467 | −0.003 | 0.0097 |
| Our DFT code | r2scan+rvv10 (spin) | 500 | Ca2Hg1Mn2Fe5Al6O20 | 11.339 | 50 | −62339.27825 | 0.060 | 0.0078 |
| Our DFT code | r2scan+rvv10 (spin) | 500 | Ca2Hg1Mn2Fe5Al6O20 | 11.339 | 98 | −62339.27826 | 0.060 | 0.0078 |
| Our DFT code | r2scan+rvv10 (spin) | 500 | Ca2Hg1Mn2Fe5Al6O20 | 11.344 | 98 | −62339.27902 | −0.013 | 0.0116 |
| Our DFT code | r2scan+rvv10 (spin) | 500 | Ca2Hg1Mn2Fe5Al6O20 | 11.271 | 98 | −62338.48239 | −0.488 | 0.0103 |
| Our DFT code | r2scan+rvv10 (spin) | 500 | Ca2Hg1Mn2Fe5Al6O20 | 11.227 | 98 | −62338.49689 | −0.117 | 0.0056 |
| Our DFT code | r2scan+rvv10 (spin) | 500 | Ca2Hg1Mn2Fe5Al6O20 | 11.213 | 98 | −62338.49686 | −0.001 | 0.0072 |
| Our DFT code | r2scan+rvv10 (spin) | 500 | Ca2Hg1Mn2Fe5Al6O20 | 11.259 | 98 | −62338.71497 | −0.143 | 0.0086 |
| Our DFT code | r2scan+rvv10 (spin) | 500 | Ca2Hg1Mn2Fe5Al6O20 | 11.245 | 50 | −62338.72174 | 0.003 | 0.0080 |
| Our DFT code | r2scan+rvv10 (spin) | 500 | Ca2Hg1Mn2Fe5Al6O20 | 11.168 | 98 | −62338.26553 | 0.113 | 0.0078 |
| Our DFT code | r2scan+rvv10 (spin) | 500 | Ca2Hg1Mn2Fe5Al6O20 | 11.182 | 98 | −62338.26084 | −0.033 | 0.0043 |
